# Searches of neighbouring compositions: Mn2Zn3Cu2Ni2Cl18

DFT here is VASP in r²SCAN+rVV10. “The potential” is a learned interatomic potential.

ZnCu2Cl4, as DFT relaxed it:
I-4; a 5.242, b 5.242, c 10.529, α 90.0, β 90.0, γ 90.0
Zn 2a 0.000 0.000 0.000
Cu 2b 0.500 0.500 0.000
Cu 2d 0.500 0.000 0.250
Cl 8g 0.755 0.261 0.372
Zn has 4 Cl at 2.28 Å; Cu has 4 Cl at 2.31 Å.

The relaxation of ZnCu2Cl4 on the coarser k-mesh, printed by the script:
step  energy/eV  volume/Å³  force/(eV/Å)  pressure/GPa  cycles
   1  -59.04516    149.158        0.2051        -1.345      11
   2  -59.05643    146.195        0.2097        -0.764      15
   3  -59.07359    144.561         0.023          0.15      21
   4  -59.07379    144.674        0.0018        -0.029      17

VASP's OSZICAR for ZnCu2Cl4, on the final 5×5×5 k-mesh:
       N       E                     dE             d eps       ncg     rms          rms(c)
DAV:   1    -0.592253602712E+02   -0.59225E+02   -0.26023E+00  2728   0.359E+01    0.396E+00
DAV:   2    -0.590968481737E+02    0.12851E+00   -0.18195E+00  2360   0.318E+01    0.224E+00
DAV:   3    -0.590723696107E+02    0.24479E-01   -0.26319E-01  2960   0.783E+00    0.734E-01
DAV:   4    -0.590740259233E+02   -0.16563E-02   -0.15809E-02  3104   0.182E+00    0.500E-01
DAV:   5    -0.590741190976E+02   -0.93174E-04   -0.14984E-03  2800   0.641E-01    0.108E-01
DAV:   6    -0.590741180464E+02    0.10512E-05   -0.34058E-04  2768   0.582E-01    0.313E-02
DAV:   7    -0.590741414000E+02   -0.23354E-04   -0.96557E-05  3192   0.100E-01    0.238E-02
DAV:   8    -0.590741394518E+02    0.19482E-05   -0.79753E-06  2232   0.485E-02
   1 F= -.59074139E+02 E0= -.59074139E+02  d E =-.110248E-15

MnCuCl3, as DFT relaxed it:
C2/c; a 6.398, b 11.069, c 11.861, α 90.0, β 100.7, γ 90.0
Mn 4e 0.500 0.252 0.250
Mn 4e 0.500 0.080 0.750
Cu 8f 0.460 0.412 0.635
Cl 8f 0.608 0.914 0.628
Cl 8f 0.131 0.089 0.624
Cl 8f 0.365 0.237 0.872
Mn has 6 Cl at 2.51–2.55 Å; Cu has 3 Cl at 2.24–2.26 Å.

The relaxation of MnCuCl3 on the coarser k-mesh, printed by the script:
step   energy/eV  volume/Å³  force/(eV/Å)  pressure/GPa  cycles
   1  -199.82015    420.593        0.1894        -1.036      23
   2  -199.82127    412.219        0.1914        -0.432      16
   3  -199.88733    415.662         0.145        -0.438      16
   4  -199.89773    417.248        0.1444         -0.22      16
   5  -199.91583     411.16        0.0729         0.331      14
   6  -199.92414    412.672         0.014         0.154      13

VASP's OSZICAR for MnCuCl3, on the final 4×4×2 k-mesh:
       N       E                     dE             d eps       ncg     rms          rms(c)
DAV:   1     0.340069344360E+04    0.34007E+04   -0.88917E+04 11608   0.195E+03
DAV:   2     0.467112337952E+03   -0.29336E+04   -0.28030E+04 14572   0.858E+02
DAV:   3    -0.146417332542E+03   -0.61353E+03   -0.56243E+03 19224   0.448E+02
DAV:   4    -0.245365568977E+03   -0.98948E+02   -0.93028E+02 19840   0.240E+02
DAV:   5    -0.258584584260E+03   -0.13219E+02   -0.12693E+02 19784   0.831E+01
DAV:   6    -0.260723684518E+03   -0.21391E+01   -0.20778E+01 19824   0.396E+01    0.306E+01
DAV:   7    -0.201041438494E+03    0.59682E+02   -0.71846E+01 17424   0.924E+01    0.192E+01
DAV:   8    -0.200159234744E+03    0.88220E+00   -0.10943E+01 19072   0.369E+01    0.115E+01
DAV:   9    -0.199880977740E+03    0.27826E+00   -0.32321E+00 19088   0.266E+01    0.641E+00
DAV:  10    -0.199870071802E+03    0.10906E-01   -0.14020E+00 18816   0.104E+01    0.375E+00
DAV:  11    -0.199922783658E+03   -0.52712E-01   -0.49095E-01 15520   0.135E+01    0.129E+00
DAV:  12    -0.199928760688E+03   -0.59770E-02   -0.56653E-02 19304   0.281E+00    0.629E-01
DAV:  13    -0.199926566674E+03    0.21940E-02   -0.15359E-02 19312   0.124E+00    0.328E-01
DAV:  14    -0.199925396906E+03    0.11698E-02   -0.51852E-03 17680   0.698E-01    0.205E-01
DAV:  15    -0.199925200980E+03    0.19593E-03   -0.11819E-03 18328   0.351E-01    0.104E-01
DAV:  16    -0.199925175244E+03    0.25736E-04   -0.49868E-04 18264   0.362E-01    0.685E-02
DAV:  17    -0.199924753010E+03    0.42223E-03   -0.79726E-05 14816   0.126E-01    0.266E-02
DAV:  18    -0.199924714151E+03    0.38859E-04   -0.68655E-05 13256   0.151E-01    0.136E-02
DAV:  19    -0.199924707100E+03    0.70509E-05   -0.51580E-06  8664   0.460E-02    0.621E-03
DAV:  20    -0.199924697480E+03    0.96204E-05   -0.40319E-06  8368   0.329E-02    0.478E-03
DAV:  21    -0.199924709341E+03   -0.11861E-04   -0.27444E-06  7912   0.288E-02    0.305E-03
DAV:  22    -0.199924715687E+03   -0.63461E-05   -0.20255E-06  7504   0.246E-02    0.157E-03
DAV:  23    -0.199924718392E+03   -0.27053E-05   -0.15720E-06  7160   0.235E-02
   1 F= -.19992472E+03 E0= -.19992472E+03  d E =-.169532E-18  mag=    20.0000

MnCuCl4, as DFT relaxed it:
P-1; a 3.698, b 6.640, c 22.063, α 84.1, β 85.4, γ 75.0
Mn 2i 0.653 0.409 0.809
Mn 2i 0.217 0.134 0.936
Cu 2i 0.276 0.119 0.438
Cu 2i 0.139 0.655 0.685
Cl 2i 0.469 0.757 0.754
Cl 2i 0.846 0.555 0.610
Cl 2i 0.014 0.983 0.634
Cl 2i 0.243 0.319 0.735
Cl 2i 0.424 0.790 0.487
Cl 2i 0.791 0.046 0.863
Cl 2i 0.932 0.506 0.119
Cl 2i 0.361 0.775 0.992
Mn has 6 Cl at 2.45–2.60 Å; Cu has 4 Cl at 2.24–2.33 Å.

The relaxation of MnCuCl4 on the coarser k-mesh, printed by the script:
step   energy/eV  volume/Å³  force/(eV/Å)  pressure/GPa  cycles
   1  -226.83203    525.861        0.2007        -0.225      44
   2  -226.83331    515.396        0.1967         0.167      18
   3  -226.86353    518.467        0.0708         0.195      18
   4  -226.86934    519.781        0.0194         0.132      17

VASP's OSZICAR for MnCuCl4, on the final 9×5×2 k-mesh:
       N       E                     dE             d eps       ncg     rms          rms(c)
DAV:   1     0.312700895098E+04    0.31270E+04   -0.10631E+05 34095   0.177E+03
DAV:   2     0.226415460623E+03   -0.29006E+04   -0.27191E+04 43485   0.731E+02
DAV:   3    -0.266353735495E+03   -0.49277E+03   -0.47155E+03 51210   0.318E+02
DAV:   4    -0.302353099716E+03   -0.35999E+02   -0.35409E+02 53385   0.892E+01
DAV:   5    -0.303863659346E+03   -0.15106E+01   -0.14959E+01 50850   0.215E+01
DAV:   6    -0.303976718790E+03   -0.11306E+00   -0.11251E+00 53520   0.551E+00    0.434E+01
DAV:   7    -0.227517853403E+03    0.76459E+02   -0.78987E+01 44325   0.973E+01    0.243E+01
DAV:   8    -0.230053202839E+03   -0.25353E+01   -0.82239E+01 47385   0.337E+01    0.314E+01
DAV:   9    -0.227101939740E+03    0.29513E+01   -0.52262E+00 49530   0.169E+01    0.231E+01
DAV:  10    -0.227685575887E+03   -0.58364E+00   -0.20306E+01 41670   0.202E+01    0.185E+01
DAV:  11    -0.226699283157E+03    0.98629E+00   -0.24465E+00 51210   0.140E+01    0.106E+01
DAV:  12    -0.227403259934E+03   -0.70398E+00   -0.17396E+01 48180   0.199E+01    0.159E+01
DAV:  13    -0.226873968868E+03    0.52929E+00   -0.13085E+00 50595   0.790E+00    0.944E+00
DAV:  14    -0.226690166670E+03    0.18380E+00   -0.20357E+00 46050   0.719E+00    0.550E+00
DAV:  15    -0.226787608093E+03   -0.97441E-01   -0.23671E-01 47670   0.262E+00    0.519E+00
DAV:  16    -0.226889418903E+03   -0.10181E+00   -0.82384E-02 50115   0.297E+00    0.538E+00
DAV:  17    -0.226878794186E+03    0.10625E-01   -0.21213E-02 43620   0.769E-01    0.536E+00
DAV:  18    -0.226867939754E+03    0.10854E-01   -0.77149E-03 52560   0.517E-01    0.497E+00
DAV:  19    -0.226876774285E+03   -0.88345E-02   -0.28436E-01 43545   0.335E+00    0.356E+00
DAV:  20    -0.227000678025E+03   -0.12390E+00   -0.14913E-01 47715   0.333E+00    0.571E+00
DAV:  21    -0.226929937253E+03    0.70741E-01   -0.76174E-02 47580   0.224E+00    0.340E+00
DAV:  22    -0.226923402666E+03    0.65346E-02   -0.12404E-01 48615   0.221E+00    0.219E+00
DAV:  23    -0.226927827522E+03   -0.44249E-02   -0.36564E-02 45105   0.173E+00    0.208E+00
DAV:  24    -0.226911570271E+03    0.16257E-01   -0.21650E-02 51465   0.975E-01    0.139E+00
DAV:  25    -0.226906139097E+03    0.54312E-02   -0.14437E-02 47520   0.134E+00    0.207E+00
DAV:  26    -0.226903924203E+03    0.22149E-02   -0.12533E-02 47520   0.864E-01    0.189E+00
DAV:  27    -0.226899295003E+03    0.46292E-02   -0.36811E-03 50145   0.360E-01    0.153E+00
DAV:  28    -0.226894901942E+03    0.43931E-02   -0.60177E-03 46515   0.516E-01    0.913E-01
DAV:  29    -0.226894253136E+03    0.64881E-03   -0.70540E-03 48945   0.403E-01    0.674E-01
DAV:  30    -0.226893830947E+03    0.42219E-03   -0.17459E-03 42990   0.325E-01    0.528E-01
DAV:  31    -0.226892840814E+03    0.99013E-03   -0.28990E-03 46605   0.405E-01    0.351E-01
DAV:  32    -0.226892394988E+03    0.44583E-03   -0.25347E-03 50580   0.381E-01    0.359E-01
DAV:  33    -0.226892003665E+03    0.39132E-03   -0.43247E-03 46935   0.368E-01    0.216E-01
DAV:  34    -0.226892042210E+03   -0.38545E-04   -0.45560E-04 45405   0.148E-01    0.191E-01
DAV:  35    -0.226891948175E+03    0.94035E-04   -0.14843E-04 45225   0.860E-02    0.849E-02
DAV:  36    -0.226891981366E+03   -0.33191E-04   -0.45404E-05 33135   0.371E-02    0.999E-02
DAV:  37    -0.226891964667E+03    0.16698E-04   -0.74433E-05 35355   0.813E-02    0.843E-02
DAV:  38    -0.226891938263E+03    0.26404E-04   -0.95769E-05 34680   0.791E-02    0.775E-02
DAV:  39    -0.226891904751E+03    0.33512E-04   -0.51049E-05 31650   0.638E-02    0.363E-02
DAV:  40    -0.226891911908E+03   -0.71563E-05   -0.20991E-05 27120   0.418E-02
   1 F= -.22689191E+03 E0= -.22686652E+03  d E =-.507885E-01  mag=    21.8508

MnNiCl4, as DFT relaxed it:
C2/m; a 13.115, b 3.547, c 21.726, α 90.0, β 93.6, γ 90.0
Mn 4i 0.556 0.500 0.305
Mn 4i 0.814 0.500 0.565
Ni 4i 0.569 0.000 0.820
Ni 4i 0.810 0.000 0.060
Cl 4i 0.766 0.500 0.128
Cl 4i 0.855 0.500 0.991
Cl 4i 0.976 0.000 0.112
Cl 4i 0.618 0.500 0.752
Cl 4i 0.900 0.500 0.771
Cl 4i 0.767 0.000 0.640
Cl 4i 0.862 0.000 0.491
Cl 4i 0.991 0.500 0.620
Mn has 6 Cl at 2.51–2.54 Å; Ni has 6 Cl at 2.38–2.41 Å.

The relaxation of MnNiCl4 on the coarser k-mesh, printed by the script:
step   energy/eV  volume/Å³  force/(eV/Å)  pressure/GPa  cycles
   1  -238.69168    507.822        0.0742        -0.064      36
   2  -238.68481    498.202        0.0686         0.369      15
   3   -238.6981    504.307        0.0392          0.18      19

VASP's OSZICAR for MnNiCl4, on the final 7×4×1 k-mesh:
       N       E                     dE             d eps       ncg     rms          rms(c)
DAV:   1     0.623497075653E+04    0.62350E+04   -0.10636E+05 14006   0.302E+03
DAV:   2     0.132786125788E+04   -0.49071E+04   -0.45239E+04 14292   0.114E+03
DAV:   3     0.473989373530E+02   -0.12805E+04   -0.11786E+04 18434   0.779E+02
DAV:   4    -0.223692431940E+03   -0.27109E+03   -0.22986E+03 18780   0.449E+02
DAV:   5    -0.291976384971E+03   -0.68284E+02   -0.60849E+02 18168   0.282E+02
DAV:   6    -0.317271957401E+03   -0.25296E+02   -0.24106E+02 18960   0.177E+02    0.449E+01
DAV:   7    -0.238090296958E+03    0.79182E+02   -0.22743E+02 18264   0.296E+02    0.562E+01
DAV:   8    -0.235865270301E+03    0.22250E+01   -0.43235E+01 18376   0.161E+02    0.161E+01
DAV:   9    -0.238022613276E+03   -0.21573E+01   -0.12442E+01 18384   0.563E+01    0.123E+01
DAV:  10    -0.238476581069E+03   -0.45397E+00   -0.88428E+00 18504   0.405E+01    0.644E+00
DAV:  11    -0.238645811421E+03   -0.16923E+00   -0.29546E+00 17408   0.289E+01    0.367E+00
DAV:  12    -0.238763304169E+03   -0.11749E+00   -0.12799E+00 18200   0.189E+01    0.157E+00
DAV:  13    -0.238766494105E+03   -0.31899E-02   -0.36554E-01 18760   0.806E+00    0.100E+00
DAV:  14    -0.238752140789E+03    0.14353E-01   -0.12216E-01 18896   0.539E+00    0.799E-01
DAV:  15    -0.238743169469E+03    0.89713E-02   -0.58596E-02 18720   0.428E+00    0.595E-01
DAV:  16    -0.238743282879E+03   -0.11341E-03   -0.30421E-02 18952   0.223E+00    0.575E-01
DAV:  17    -0.238743009934E+03    0.27294E-03   -0.66361E-03 18896   0.118E+00    0.598E-01
DAV:  18    -0.238734586862E+03    0.84231E-02   -0.43556E-03 18032   0.246E+00    0.450E-01
DAV:  19    -0.238722914686E+03    0.11672E-01   -0.11278E-02 18344   0.531E+00    0.564E-01
DAV:  20    -0.238721022588E+03    0.18921E-02   -0.10194E-02 18368   0.179E+00    0.397E-01
DAV:  21    -0.238721011896E+03    0.10692E-04   -0.50783E-03 17896   0.498E-01    0.276E-01
DAV:  22    -0.238719581844E+03    0.14301E-02   -0.11673E-03 17528   0.142E+00    0.154E-01
DAV:  23    -0.238716625248E+03    0.29566E-02   -0.13623E-03 16160   0.318E+00    0.916E-02
DAV:  24    -0.238716598657E+03    0.26591E-04   -0.65811E-03 18144   0.204E+00    0.102E-01
DAV:  25    -0.238716934411E+03   -0.33575E-03   -0.46995E-03 17048   0.742E-01    0.120E-01
DAV:  26    -0.238716992146E+03   -0.57736E-04   -0.73140E-04 16152   0.311E-01    0.127E-01
DAV:  27    -0.238716891617E+03    0.10053E-03   -0.15692E-04 16120   0.192E-01    0.926E-02
DAV:  28    -0.238716923158E+03   -0.31541E-04   -0.98745E-05 15032   0.154E-01    0.594E-02
DAV:  29    -0.238716885419E+03    0.37739E-04   -0.29774E-05  9560   0.146E-01    0.318E-02
DAV:  30    -0.238716883423E+03    0.19959E-05   -0.82494E-05 12552   0.640E-02    0.141E-02
DAV:  31    -0.238716881193E+03    0.22301E-05   -0.40452E-06  7672   0.938E-02
   1 F= -.23871688E+03 E0= -.23871688E+03  d E =-.680510E-40  mag=    27.9992

NiCl2, as DFT relaxed it:
R-3m; a 3.450, b 3.450, c 17.188, α 90.0, β 90.0, γ 120.0
Ni 3a 0.000 0.000 0.000
Cl 6c 0.000 0.000 0.743
Ni has 6 Cl at 2.39 Å.

The relaxation of NiCl2 on the coarser k-mesh, printed by the script:
step  energy/eV  volume/Å³  force/(eV/Å)  pressure/GPa  cycles
   1  -27.19033     63.431         0.014        -1.581      19
   2  -27.19873     62.166        0.0101        -1.368      12
   3   -27.2098     58.449        0.0156         -0.01      15
   4  -27.21131     59.262        0.0091         0.208      14
   5  -27.21194     59.045        0.0004         0.086      14

VASP's OSZICAR for NiCl2, on the final 8×8×4 k-mesh:
       N       E                     dE             d eps       ncg     rms          rms(c)
DAV:   1     0.297234312014E+03    0.29723E+03   -0.17627E+04 11848   0.237E+03
DAV:   2    -0.150271203486E+02   -0.31226E+03   -0.29021E+03 11456   0.678E+02
DAV:   3    -0.381890417732E+02   -0.23162E+02   -0.22978E+02 11704   0.173E+02
DAV:   4    -0.389530822769E+02   -0.76404E+00   -0.76323E+00 10648   0.231E+01
DAV:   5    -0.390048077313E+02   -0.51725E-01   -0.51715E-01 10088   0.531E+00
DAV:   6    -0.390082067861E+02   -0.33991E-02   -0.33988E-02 11024   0.178E+00    0.184E+01
DAV:   7    -0.268754660750E+02    0.12133E+02   -0.22231E+01 10704   0.217E+02    0.609E+00
DAV:   8    -0.271198340354E+02   -0.24437E+00   -0.11074E+00 11976   0.283E+01    0.452E+00
DAV:   9    -0.271646854937E+02   -0.44851E-01   -0.56058E-01 10512   0.253E+01    0.209E+00
DAV:  10    -0.272059850799E+02   -0.41300E-01   -0.99083E-02 12304   0.113E+01    0.100E+00
DAV:  11    -0.272124722131E+02   -0.64871E-02   -0.12377E-02 10960   0.468E+00    0.670E-01
DAV:  12    -0.272113588290E+02    0.11134E-02   -0.70505E-03 11872   0.553E+00    0.232E-01
DAV:  13    -0.272120134054E+02   -0.65458E-03   -0.24495E-03 11544   0.164E+00    0.922E-02
DAV:  14    -0.272120945547E+02   -0.81149E-04   -0.26159E-04 11856   0.769E-01    0.570E-02
DAV:  15    -0.272120543165E+02    0.40238E-04   -0.50108E-05 11360   0.200E-01    0.224E-02
DAV:  16    -0.272120371184E+02    0.17198E-04   -0.13821E-05 11560   0.129E-01    0.818E-03
DAV:  17    -0.272120323273E+02    0.47912E-05   -0.35320E-06  9224   0.807E-02    0.486E-03
DAV:  18    -0.272120314553E+02    0.87196E-06   -0.57622E-07  5936   0.289E-02
   1 F= -.27212031E+02 E0= -.27212031E+02  d E =-.729661E-93  mag=     2.0000

The lowest states of the two searches for Cu3Cl4, in the potential:
group  atoms  Å³/atom  meV/atom
P21/c     14    19.16       0.0
P21/c     14    19.16       0.0
P1        14    19.96       1.2
P1        14    19.96       1.2
C2/m       7    19.43       3.1
C2/m       7    19.43       3.1
Pnnm      14    19.62       3.6
Pnnm      14    19.61       3.6
P-1       14    19.46       4.0
P-1       14    19.47       4.0
P21/c     14    19.28       4.6
P21/c     14    19.29       4.7

The lowest of them:
P21/c; a 3.921, b 11.358, c 6.046, α 90.0, β 95.0, γ 90.0
Cu 4e 0.907 0.829 0.020
Cu 2d 0.500 0.500 0.000
Cl 4e 0.924 0.629 0.150
Cl 4e 0.568 0.388 0.313
Cu has 4 Cl at 2.28–2.40 Å.

The lowest states of the two searches for Cu2Cl3, in the potential:
group  atoms  Å³/atom  meV/atom
P-1       10    19.58       0.0
P-1       10    19.58       0.0
C2/c      20    19.52       0.3
C2/c      20    19.53       0.3
P-1       10    20.25       0.9
P-1       10    20.25       0.9
P-1       20    19.74       1.3
C2/c      20    19.68       2.6
C2/c      20    19.68       2.6
P-1       20    20.03       2.9
Pmn21     10    20.06       4.5
P-1       20    19.59       4.6

The lowest of them:
P-1; a 6.085, b 6.119, c 6.132, α 65.9, β 71.3, γ 76.1
Cu 2i 0.826 0.503 0.351
Cu 2i 0.511 0.842 0.817
Cl 2i 0.735 0.854 0.053
Cl 2i 0.261 0.853 0.605
Cl 2i 0.752 0.512 0.745
Cu has 4 or 5 Cl at 2.25–2.66 Å.

The lowest states of the two searches for Cu4Cl5, in the potential:
group  atoms  Å³/atom  meV/atom
P1        18    19.87       0.0
P1        18    19.35       2.3
Cc        18    20.29       2.7
C2        18    20.31       2.7
I-4        9    20.31       2.9
I-4        9    20.31       2.9
P1        36    20.04       3.9
P-1       18    20.09       4.1
P1        36    20.05       4.2
Cm        27    19.98       5.1
P21       18    20.38       5.8
Cm         9    19.81       6.0

The lowest of them:
P1; a 3.874, b 6.217, c 15.149, α 100.5, β 92.3, γ 93.1
Cu 0.167 0.897 0.913
Cu 0.532 0.783 0.666
Cu 0.984 0.687 0.446
Cu 0.418 0.669 0.217
Cu 0.829 0.141 0.099
Cu 0.481 0.156 0.350
Cu 0.020 0.238 0.568
Cu 0.577 0.359 0.793
Cl 0.004 0.303 0.420
Cl 0.771 0.802 0.010
Cl 0.216 0.239 0.999
Cl 0.025 0.879 0.593
Cl 0.547 0.401 0.636
Cl 0.484 0.783 0.379
Cl 0.428 0.034 0.196
Cl 0.549 0.000 0.809
Cl 0.102 0.551 0.832
Cl 0.896 0.481 0.187
Cu has 4 Cl at 2.26–2.43 Å.

The lowest states of the two searches for ZnCu2Cl4, in the potential:
group  atoms  Å³/atom  meV/atom
I-4        7    21.31       0.0
I-4        7    21.31       0.0
P-42c     14    21.41       0.4
I-42m      7    21.59       0.7
I-42m      7    21.59       0.7
I-4       21    21.38       0.9
Pm        28    21.56       1.1
Pc        14    21.41       1.1
Pc        14    21.41       1.1
P-42c     14    21.33       1.1
Cm        21    21.55       1.2
P-42m      7    21.42       1.3

The lowest of them:
I-4; a 5.300, b 5.300, c 10.622, α 90.0, β 90.0, γ 90.0
Zn 2a 0.000 0.000 0.000
Cu 2b 0.500 0.500 0.000
Cu 2c 0.000 0.500 0.250
Cl 8g 0.253 0.236 0.127
Zn has 4 Cl at 2.28 Å; Cu has 4 Cl at 2.34 Å.

The lowest states of the two searches for ZnCu3Cl6, in the potential:
group  atoms  Å³/atom  meV/atom
C2/c      20    19.62       0.0
C2/c      20    19.63       0.0
P-1       20    19.65       2.4
C2        20    19.59       2.9
C2        20    19.59       3.1
C2        20    19.59       3.1
P-1       20    19.71       3.2
P-1       20    19.63       3.4
P-1       20    19.76       3.6
P1        30    19.76       4.0
P-1       20    19.63       4.3
P-1       20    19.68       4.6

The lowest of them:
C2/c; a 6.461, b 10.569, c 11.589, α 90.0, β 97.3, γ 90.0
Zn 4e 0.500 0.237 0.750
Cu 8f 0.560 0.102 0.396
Cu 4e 0.500 0.572 0.750
Cl 8f 0.902 0.088 0.369
Cl 8f 0.379 0.913 0.381
Cl 8f 0.361 0.277 0.363
Zn has 6 Cl at 2.40–2.53 Å; Cu has 4 or 6 Cl at 2.26–2.71 Å.

The lowest states of the two searches for MnCuCl3, in the potential:
group  atoms  Å³/atom  meV/atom
C2/c      20    21.03       0.0
C2/m      10    21.05       0.4
P-1       20    21.04       1.6
P-1       20    21.03       1.6
Cc        20    21.02       2.2
C2        20    21.08       2.9
C2        20    21.08       2.9
R-3       10    21.05       3.5
R-3       10    21.07       3.5
P-31c     20    21.08       3.7
P-31c     20    21.08       3.7
C2/c      20    21.32       7.0

The lowest of them:
P-1; a 6.443, b 6.444, c 11.913, α 95.4, β 95.5, γ 120.0
Mn 2i 0.247 0.753 0.250
Mn 2i 0.422 0.578 0.750
Cu 2i 0.045 0.863 0.622
Cu 2i 0.138 0.955 0.880
Cl 2i 0.692 0.517 0.629
Cl 2i 0.043 0.218 0.625
Cl 2i 0.130 0.598 0.871
Cl 2i 0.598 0.130 0.371
Cl 2i 0.218 0.043 0.125
Cl 2i 0.517 0.692 0.128
Mn has 6 Cl at 2.51–2.56 Å; Cu has 3 Cl at 2.27–2.30 Å.

The lowest states of the two searches for CuNiCl3, in the potential:
group  atoms  Å³/atom  meV/atom
C2/m      10    19.13       0.0
C2/m      10    19.12       0.0
P1        40    19.10       0.6
P-1       20    19.09       0.7
P-1       20    19.09       0.7
Cmc21     20    19.07       1.3
Cc        20    19.07       1.4
C2        40    19.12       1.7
R-3       10    19.09       1.9
R-3       10    19.09       1.9
P-31c     20    19.11       2.1
P-1       20    19.17       3.6

The lowest of them:
C2/m; a 6.178, b 10.739, c 6.159, α 90.0, β 110.6, γ 90.0
Cu 4i 0.411 0.000 0.255
Ni 4h 0.500 0.668 0.500
Cl 8j 0.765 0.817 0.736
Cl 4i 0.219 0.000 0.740
Cu has 3 Cl at 2.25–2.27 Å; Ni has 6 Cl at 2.39–2.42 Å.

The lowest states of the two searches for MnCuCl4, in the potential:
group  atoms  Å³/atom  meV/atom
P-1       24    21.91       0.0
P-1       24    21.91       0.0
P-1       24    22.00       0.1
P-1       24    22.04       0.8
P-1       18    21.96       1.2
P-1       12    21.92       3.5
P-1       12    21.92       3.5
P1        24    21.88       3.6
P-1       12    21.87       3.7
P-1       12    21.87       3.7
C2        24    21.84       3.7
P-1       12    21.88       3.8

The lowest of them:
P-1; a 3.711, b 6.710, c 22.026, α 93.1, β 94.8, γ 105.2
Mn 2i 0.533 0.409 0.192
Mn 2i 0.847 0.134 0.064
Cu 2i 0.278 0.115 0.561
Cu 2i 0.171 0.657 0.316
Cl 2i 0.775 0.756 0.246
Cl 2i 0.543 0.560 0.389
Cl 2i 0.343 0.981 0.366
Cl 2i 0.022 0.324 0.266
Cl 2i 0.099 0.789 0.512
Cl 2i 0.343 0.049 0.137
Cl 2i 0.956 0.509 0.882
Cl 2i 0.648 0.778 0.009
Mn has 6 Cl at 2.46–2.57 Å; Cu has 4 Cl at 2.28–2.35 Å.

The lowest states of the two searches for MnNiCl4, in the potential:
group  atoms  Å³/atom  meV/atom
C2/m      24    21.16       0.0
P21/m     24    21.20       0.3
P21/m     24    21.20       0.3
C2/m      24    21.28       0.7
C2/m      24    21.29       0.7
P-1       24    21.18       0.7
P21/m     24    21.31       0.9
C2/m      24    21.32       1.0
C2/c      24    21.22       1.3
Pmn21     24    21.17       1.4
C2/m      12    21.16       1.5
Cm        24    21.18       1.5

The lowest of them:
C2/m; a 13.096, b 3.557, c 21.842, α 90.0, β 93.5, γ 90.0
Mn 4i 0.555 0.500 0.304
Mn 4i 0.814 0.500 0.566
Ni 4i 0.569 0.000 0.821
Ni 4i 0.810 0.000 0.060
Cl 4i 0.765 0.500 0.128
Cl 4i 0.856 0.500 0.991
Cl 4i 0.976 0.000 0.112
Cl 4i 0.618 0.500 0.753
Cl 4i 0.900 0.500 0.770
Cl 4i 0.767 0.000 0.640
Cl 4i 0.862 0.000 0.491
Cl 4i 0.991 0.500 0.621
Mn has 6 Cl at 2.51–2.56 Å; Ni has 6 Cl at 2.38–2.42 Å.

The lowest states of the two searches for Mn2ZnCu2Ni2Cl14, in the potential:
group  atoms  Å³/atom  meV/atom
P1        21    21.01       0.0
P1        21    21.02       0.1
P1        21    21.02       0.2
P1        21    21.10       0.6
P1        21    21.02       0.7
P1        42    21.02       0.8
P1        21    21.08       0.8
P1        42    21.08       0.8
P1        21    21.12       1.0
P1        21    21.13       1.1
P1        21    21.14       1.2
P1        21    21.11       1.2

The lowest of them:
P1; a 3.585, b 5.758, c 21.407, α 91.3, β 92.7, γ 90.9
Mn 0.236 0.988 0.432
Mn 0.690 0.968 0.281
Zn 0.777 0.003 0.579
Cu 0.108 0.983 0.137
Cu 0.443 0.023 0.997
Ni 0.855 0.032 0.858
Ni 0.317 0.016 0.720
Cl 0.745 0.753 0.484
Cl 0.268 0.234 0.532
Cl 0.205 0.734 0.334
Cl 0.726 0.223 0.381
Cl 0.707 0.736 0.183
Cl 0.178 0.210 0.231
Cl 0.062 0.771 0.045
Cl 0.494 0.233 0.090
Cl 0.370 0.804 0.904
Cl 0.852 0.263 0.950
Cl 0.826 0.794 0.766
Cl 0.344 0.253 0.812
Cl 0.286 0.775 0.627
Cl 0.809 0.241 0.674
Mn has 6 Cl at 2.47–2.56 Å; Zn has 6 Cl at 2.43–2.47 Å; Cu has 4 or 5 Cl at 2.27–2.71 Å (uncounted ones from 2.75); Ni has 6 Cl at 2.35–2.46 Å.

Further known sources of error: forms, sites, paths or phases that the search missed.
